# A comparison of methods: LiInAgAuI6

The nominal charges in LiInAgAuI6 are Li +1, In +3, Ag +1, Au +1 and I -1.

VASP's OUTCAR for polymorph F2, relaxed in r2SCAN+D3(BJ)
  FREE ENERGIE OF THE ION-ELECTRON SYSTEM (eV)
  ---------------------------------------------------
  free  energy   TOTEN  =      -501.47981707 eV
  energy  without entropy=     -501.47981707  energy(sigma->0) =     -501.47981707
 Edisp (eV)   -2.73273
  in kB      -0.85718    -0.84849    -0.90858     0.00000     0.00000     0.00732
  external pressure =       -0.87 kB  Pullay stress =        0.00 kB
 VOLUME and BASIS-vectors are now :
 -----------------------------------------------------------------------------
  energy-cutoff  :      600.00
  volume of cell :      748.24
      direct lattice vectors                 reciprocal lattice vectors
    -2.516623842 -0.000000000  5.528073601     0.000138796  0.000000000  0.180958028
     7.045212308 -9.609338833 -0.005403721     0.070994972 -0.052032716  0.032320054
     7.045212308  9.609338833 -0.005403721     0.070994972  0.052032716  0.032320054
  length of vectors
     6.073960265 11.915302702 11.915302702     0.180958081  0.093767134  0.093767134

VASP's OUTCAR for polymorph F2, relaxed in r2SCAN+D4
  FREE ENERGIE OF THE ION-ELECTRON SYSTEM (eV)
  ---------------------------------------------------
  free  energy   TOTEN  =      -500.82828191 eV
  energy  without entropy=     -500.82828191  energy(sigma->0) =     -500.82828191
  Edisp (eV):   -2.04136
  in kB      -0.90275    -0.98911    -0.88345     0.00000     0.00000     0.03420
  external pressure =       -0.93 kB  Pullay stress =        0.00 kB
 VOLUME and BASIS-vectors are now :
 -----------------------------------------------------------------------------
  energy-cutoff  :      600.00
  volume of cell :      761.08
      direct lattice vectors                 reciprocal lattice vectors
    -2.521938852 -0.000000000  5.537460060    -0.000322305  0.000000000  0.180441422
     7.099904343 -9.671282319  0.012681877     0.070366241 -0.051699452  0.032047068
     7.099904343  9.671282319  0.012681877     0.070366241  0.051699452  0.032047068
  length of vectors
     6.084705374 11.997604102 11.997604102     0.180441710  0.093012128  0.093012128

VASP's OUTCAR for polymorph F1, relaxed in r2SCAN+D3(BJ)
  FREE ENERGIE OF THE ION-ELECTRON SYSTEM (eV)
  ---------------------------------------------------
  free  energy   TOTEN  =      -501.55002044 eV
  energy  without entropy=     -501.55002044  energy(sigma->0) =     -501.55002044
 Edisp (eV)   -2.74373
  in kB      -1.44548    -1.48487    -1.38420     0.00646     0.03530     0.02295
  external pressure =       -1.44 kB  Pullay stress =        0.00 kB
 VOLUME and BASIS-vectors are now :
 -----------------------------------------------------------------------------
  energy-cutoff  :      600.00
  volume of cell :      748.47
      direct lattice vectors                 reciprocal lattice vectors
     6.032842085  0.003172832  0.000232999     0.165796142 -0.068129219 -0.024819645
     2.936476377  7.145336768  0.002024277    -0.000073313  0.139983803 -0.007968854
     3.006794950  0.990243143 17.367311573    -0.000002216 -0.000015402  0.057580698
  length of vectors
     6.032842924  7.725201301 17.653467326     0.180958465  0.140210460  0.057580700

VASP's OUTCAR for polymorph F1, relaxed in r2SCAN+D4
  FREE ENERGIE OF THE ION-ELECTRON SYSTEM (eV)
  ---------------------------------------------------
  free  energy   TOTEN  =      -500.89319113 eV
  energy  without entropy=     -500.89319113  energy(sigma->0) =     -500.89319113
  Edisp (eV):   -2.05222
  in kB      -0.37401    -0.18840    -0.25915     0.03245    -0.05067    -0.01750
  external pressure =       -0.27 kB  Pullay stress =        0.00 kB
 VOLUME and BASIS-vectors are now :
 -----------------------------------------------------------------------------
  energy-cutoff  :      600.00
  volume of cell :      760.73
      direct lattice vectors                 reciprocal lattice vectors
     6.042044384 -0.000826617  0.003259086     0.165511055 -0.067454043 -0.024822562
     2.936214881  7.205973141 -0.003867383     0.000023180  0.138760142 -0.007778930
     3.019421462  0.979003302 17.472406720    -0.000030867  0.000043296  0.057236008
  length of vectors
     6.042045319  7.781222378 17.758388160     0.180444221  0.138978017  0.057236033

VASP's OUTCAR for polymorph F3, relaxed in r2SCAN+D3(BJ)
  FREE ENERGIE OF THE ION-ELECTRON SYSTEM (eV)
  ---------------------------------------------------
  free  energy   TOTEN  =     -1002.98862034 eV
  energy  without entropy=    -1002.98862034  energy(sigma->0) =    -1002.98862034
 Edisp (eV)   -5.49602
  in kB      -3.48997    -3.95265    -3.64941     0.04562     0.01938     0.06149
  external pressure =       -3.70 kB  Pullay stress =        0.00 kB
 VOLUME and BASIS-vectors are now :
 -----------------------------------------------------------------------------
  energy-cutoff  :      600.00
  volume of cell :     1491.95
      direct lattice vectors                 reciprocal lattice vectors
     5.974563927 -0.000455254 -0.000573646     0.167381866  0.067395728  0.005184112
    -2.882301800  7.158733211 -0.004433514     0.000011482  0.139699540  0.008715675
    -0.204127077 -2.176439521 34.885415802     0.000002754  0.000018862  0.028666467
  length of vectors
     5.974563972  7.717197970 34.953838023     0.180515230  0.139971156  0.028666473

VASP's OUTCAR for polymorph F3, relaxed in r2SCAN+D4
  FREE ENERGIE OF THE ION-ELECTRON SYSTEM (eV)
  ---------------------------------------------------
  free  energy   TOTEN  =     -1001.68217625 eV
  energy  without entropy=    -1001.68217625  energy(sigma->0) =    -1001.68217625
  Edisp (eV):   -4.10616
  in kB      -1.27018    -1.19348    -1.12418     0.04082     0.04694     0.04734
  external pressure =       -1.20 kB  Pullay stress =        0.00 kB
 VOLUME and BASIS-vectors are now :
 -----------------------------------------------------------------------------
  energy-cutoff  :      600.00
  volume of cell :     1517.64
      direct lattice vectors                 reciprocal lattice vectors
     6.002015810 -0.001387970 -0.001962260     0.166627839  0.066917459  0.005117460
    -2.896658061  7.212466585  0.004677224     0.000034846  0.138657300  0.008508259
    -0.212806047 -2.151301350 35.060175164     0.000009321 -0.000014752  0.028521542
  length of vectors
     6.002016291  7.772407866 35.126759977     0.179635663  0.138918100  0.028521547

VASP's OUTCAR for polymorph S79, relaxed in r2SCAN+D3(BJ)
  FREE ENERGIE OF THE ION-ELECTRON SYSTEM (eV)
  ---------------------------------------------------
  free  energy   TOTEN  =     -1002.99553017 eV
  energy  without entropy=    -1002.99553017  energy(sigma->0) =    -1002.99553017
 Edisp (eV)   -5.54897
  in kB       0.90931     0.75277     0.92885     0.03550     0.07737    -0.01654
  external pressure =        0.86 kB  Pullay stress =        0.00 kB
 VOLUME and BASIS-vectors are now :
 -----------------------------------------------------------------------------
  energy-cutoff  :      600.00
  volume of cell :     1481.90
      direct lattice vectors                 reciprocal lattice vectors
     6.005434463  0.000000000  0.000000000     0.166515846 -0.070551111  0.005525983
     2.999697717  7.079933892  0.000000000    -0.000000000  0.141244257 -0.011409662
     0.036234048  2.815453056 34.853493003     0.000000000 -0.000000000  0.028691529
  length of vectors
     6.005434463  7.689190484 34.967042530     0.180929607  0.141704342  0.028691529

VASP's OUTCAR for polymorph S79, relaxed in r2SCAN+D4
  FREE ENERGIE OF THE ION-ELECTRON SYSTEM (eV)
  ---------------------------------------------------
  free  energy   TOTEN  =     -1001.69993413 eV
  energy  without entropy=    -1001.69993413  energy(sigma->0) =    -1001.69993413
  Edisp (eV):   -4.11738
  in kB       0.42434     0.44916     0.49783     0.05362     0.02175     0.03946
  external pressure =        0.46 kB  Pullay stress =        0.00 kB
 VOLUME and BASIS-vectors are now :
 -----------------------------------------------------------------------------
  energy-cutoff  :      600.00
  volume of cell :     1517.94
      direct lattice vectors                 reciprocal lattice vectors
     6.053414005 -0.002671312 -0.002111383     0.165228940  0.069992540  0.005782182
    -3.020352496  7.130006180  0.000414707     0.000065823  0.140279563  0.011235209
    -0.037555498 -2.817290844 35.176097345     0.000009917  0.000002547  0.028428610
  length of vectors
     6.053414963  7.743353118 35.288756886     0.179535489  0.140728782  0.028428612

VASP's OUTCAR for polymorph S97, relaxed in r2SCAN+D3(BJ)
  FREE ENERGIE OF THE ION-ELECTRON SYSTEM (eV)
  ---------------------------------------------------
  free  energy   TOTEN  =     -1504.53161526 eV
  energy  without entropy=    -1504.53161526  energy(sigma->0) =    -1504.53161526
 Edisp (eV)   -8.15569
  in kB      -2.13700    -1.99032    -2.03796    -0.00920     0.02534    -0.01599
  external pressure =       -2.06 kB  Pullay stress =        0.00 kB
 VOLUME and BASIS-vectors are now :
 -----------------------------------------------------------------------------
  energy-cutoff  :      600.00
  volume of cell :     2268.13
      direct lattice vectors                 reciprocal lattice vectors
     6.069414956  0.000581857 -0.003541984     0.164774439  0.001401056  0.024071865
    -0.166572638 19.364303307  0.013145442     0.000009781  0.051624363  0.025241285
    -2.738377531 -9.432872313 19.293503004     0.000030243 -0.000034917  0.051818141
  length of vectors
     6.069416017 19.365024188 21.649874127     0.166529377  0.057464749  0.051818161

VASP's OUTCAR for polymorph S97, relaxed in r2SCAN+D4
  FREE ENERGIE OF THE ION-ELECTRON SYSTEM (eV)
  ---------------------------------------------------
  free  energy   TOTEN  =     -1502.58250647 eV
  energy  without entropy=    -1502.58250647  energy(sigma->0) =    -1502.58250647
  Edisp (eV):   -6.13969
  in kB      -1.01525    -0.87821    -0.69025    -0.04305    -0.00532    -0.01440
  external pressure =       -0.86 kB  Pullay stress =        0.00 kB
 VOLUME and BASIS-vectors are now :
 -----------------------------------------------------------------------------
  energy-cutoff  :      600.00
  volume of cell :     2291.33
      direct lattice vectors                 reciprocal lattice vectors
     6.087907338 -0.001396106 -0.003408568     0.164273809  0.001458908  0.023967073
    -0.173467161 19.421005948  0.006786533     0.000025889  0.051482081  0.025152033
    -2.743140432 -9.465960287 19.378089397     0.000028886 -0.000017773  0.051600082
  length of vectors
     6.087908452 19.421781817 21.740275349     0.166019377  0.057297732  0.051600093

VASP's OUTCAR for polymorph S97, relaxed in r2SCAN+rVV10
  FREE ENERGIE OF THE ION-ELECTRON SYSTEM (eV)
  ---------------------------------------------------
  free  energy   TOTEN  =     -1477.71095662 eV
  energy  without entropy=    -1477.71095662  energy(sigma->0) =    -1477.71095662
  in kB      -0.92367    -0.98900    -1.02330     0.00577     0.05751    -0.01685
  external pressure =       -0.98 kB  Pullay stress =        0.00 kB
 VOLUME and BASIS-vectors are now :
 -----------------------------------------------------------------------------
  energy-cutoff  :      600.00
  volume of cell :     2233.32
      direct lattice vectors                 reciprocal lattice vectors
     5.990044837 -0.001720586 -0.000293263     0.166945219  0.001344905  0.023976372
    -0.160693246 19.325095384  0.034890687     0.000016093  0.051700505  0.025376424
    -2.692180176 -9.460532064 19.276065556     0.000002511 -0.000093560  0.051832239
  length of vectors
     5.990045092 19.325794971 21.640614695     0.168663515  0.057592581  0.051832323

VASP's OUTCAR for polymorph S96, relaxed in r2SCAN+D3(BJ)
  FREE ENERGIE OF THE ION-ELECTRON SYSTEM (eV)
  ---------------------------------------------------
  free  energy   TOTEN  =     -1002.98716439 eV
  energy  without entropy=    -1002.98716439  energy(sigma->0) =    -1002.98716439
 Edisp (eV)   -5.46933
  in kB      -0.84099    -0.88370    -0.76196     0.02655    -0.01899     0.05724
  external pressure =       -0.83 kB  Pullay stress =        0.00 kB
 VOLUME and BASIS-vectors are now :
 -----------------------------------------------------------------------------
  energy-cutoff  :      600.00
  volume of cell :     1503.06
      direct lattice vectors                 reciprocal lattice vectors
     5.959731781 -0.001215251 -0.001829549     0.167808241  0.067109603  0.005766407
    -2.893415437  7.235172540 -0.001838488     0.000031689  0.138229277  0.011410919
    -0.047051862 -2.877857405 34.861840066     0.000008808  0.000010812  0.028685564
  length of vectors
     5.959732186  7.792276815 34.980454113     0.180821890  0.138699470  0.028685567

VASP's OUTCAR for polymorph S96, relaxed in r2SCAN+D4
  FREE ENERGIE OF THE ION-ELECTRON SYSTEM (eV)
  ---------------------------------------------------
  free  energy   TOTEN  =     -1001.68723665 eV
  energy  without entropy=    -1001.68723665  energy(sigma->0) =    -1001.68723665
  Edisp (eV):   -4.06634
  in kB       0.36375     0.41164     0.50089     0.02351     0.03686     0.05958
  external pressure =        0.43 kB  Pullay stress =        0.00 kB
 VOLUME and BASIS-vectors are now :
 -----------------------------------------------------------------------------
  energy-cutoff  :      600.00
  volume of cell :     1538.11
      direct lattice vectors                 reciprocal lattice vectors
     6.025555750  0.002064486 -0.006209420     0.165943031  0.066477200  0.005833973
    -2.921363973  7.292108949  0.003600857    -0.000035331  0.137114804  0.011302297
    -0.074719667 -2.885091152 35.000501766     0.000029443 -0.000002313  0.028570891
  length of vectors
     6.025559303  7.855522475 35.119288971     0.178858444  0.137579841  0.028570906

VASP's OUTCAR for polymorph S101, relaxed in r2SCAN+D3(BJ)
  FREE ENERGIE OF THE ION-ELECTRON SYSTEM (eV)
  ---------------------------------------------------
  free  energy   TOTEN  =      -501.43714348 eV
  energy  without entropy=     -501.43714348  energy(sigma->0) =     -501.43714348
 Edisp (eV)   -2.72892
  in kB      -0.71008    -0.76287    -0.67840     0.01801     0.01702    -0.02990
  external pressure =       -0.72 kB  Pullay stress =        0.00 kB
 VOLUME and BASIS-vectors are now :
 -----------------------------------------------------------------------------
  energy-cutoff  :      600.00
  volume of cell :      749.02
      direct lattice vectors                 reciprocal lattice vectors
     5.925451047 -0.002311430  0.002697484     0.168747826 -0.066401811 -0.022415569
     2.829540392  7.189465150  0.003804631     0.000058382  0.139074230 -0.009074659
     2.786360687  1.146017791 17.581291272    -0.000025903 -0.000019908  0.056884047
  length of vectors
     5.925452112  7.726235982 17.837571737     0.182722432  0.139369991  0.056884056

VASP's OUTCAR for polymorph S101, relaxed in r2SCAN+D4
  FREE ENERGIE OF THE ION-ELECTRON SYSTEM (eV)
  ---------------------------------------------------
  free  energy   TOTEN  =      -500.78855722 eV
  energy  without entropy=     -500.78855722  energy(sigma->0) =     -500.78855722
  Edisp (eV):   -2.04155
  in kB      -0.68046    -0.77521    -0.67639    -0.02591     0.01806    -0.02198
  external pressure =       -0.71 kB  Pullay stress =        0.00 kB
 VOLUME and BASIS-vectors are now :
 -----------------------------------------------------------------------------
  energy-cutoff  :      600.00
  volume of cell :      761.48
      direct lattice vectors                 reciprocal lattice vectors
     5.952410607 -0.003271681  0.000876146     0.167966207 -0.065940115 -0.022333940
     2.841258814  7.239430020 -0.005972009     0.000077206  0.138094812 -0.008859299
     2.793407328  1.131819511 17.666642006    -0.000008304  0.000049952  0.056601965
  length of vectors
     5.952411571  7.777026059 17.921896654     0.181822854  0.138378721  0.056601988

VASP's OUTCAR for polymorph S102, relaxed in r2SCAN+D3(BJ)
  FREE ENERGIE OF THE ION-ELECTRON SYSTEM (eV)
  ---------------------------------------------------
  free  energy   TOTEN  =      -501.46779758 eV
  energy  without entropy=     -501.46779758  energy(sigma->0) =     -501.46779758
 Edisp (eV)   -2.77264
  in kB      -0.14519    -0.15334    -0.09399     0.02286     0.01632     0.08443
  external pressure =       -0.13 kB  Pullay stress =        0.00 kB
 VOLUME and BASIS-vectors are now :
 -----------------------------------------------------------------------------
  energy-cutoff  :      600.00
  volume of cell :      742.22
      direct lattice vectors                 reciprocal lattice vectors
     5.360369663 -0.002890264 -0.003200794     0.186608430  0.062677118  0.034059049
    -2.580701368  7.684797678 -0.002358849     0.000078530  0.130157707  0.013983742
    -2.639759438 -1.934818319 18.023703396     0.000033150  0.000028165  0.055490372
  length of vectors
     5.360371398  8.106549233 18.318453426     0.199777742  0.130906761  0.055490389

VASP's OUTCAR for polymorph S102, relaxed in r2SCAN+D4
  FREE ENERGIE OF THE ION-ELECTRON SYSTEM (eV)
  ---------------------------------------------------
  free  energy   TOTEN  =      -500.81466777 eV
  energy  without entropy=     -500.81466777  energy(sigma->0) =     -500.81466777
  Edisp (eV):   -2.07082
  in kB       0.07241    -0.04301     0.00862     0.01981     0.08963     0.10214
  external pressure =        0.01 kB  Pullay stress =        0.00 kB
 VOLUME and BASIS-vectors are now :
 -----------------------------------------------------------------------------
  energy-cutoff  :      600.00
  volume of cell :      755.57
      direct lattice vectors                 reciprocal lattice vectors
     5.382628490 -0.003116253 -0.003085570     0.185838256  0.062151816  0.033902379
    -2.591731793  7.751982207 -0.004626781     0.000082701  0.129035240  0.013950319
    -2.650202087 -1.956693147 18.114391454     0.000031676  0.000043545  0.055214063
  length of vectors
     5.382630276  8.173758208 18.411501756     0.198866983  0.129787177  0.055214089

VASP's OUTCAR for polymorph S102, relaxed in r2SCAN+rVV10
  FREE ENERGIE OF THE ION-ELECTRON SYSTEM (eV)
  ---------------------------------------------------
  free  energy   TOTEN  =      -492.5496243910 eV
  energy  without entropy=     -492.5496243910  energy(sigma->0) =     -492.54962439
  in kB       -1.5606647     -1.5007077     -1.5329963     -0.0229307     -0.0088004     -0.0202069
  external PRESSURE =      -1.5314562 kB  Pullay stress =       0.0000000 kB
 VOLUME and BASIS-vectors are now :
 -----------------------------------------------------------------------------
  energy-cutoff  :      600.00
  volume of cell :      744.70
      direct lattice vectors                 reciprocal lattice vectors
     5.291209566  0.010055411 -0.007871843     0.188923326  0.062425484  0.033108420
    -2.558039535  7.762111890 -0.038668565    -0.000225268  0.128822129  0.013137948
    -2.565444078 -1.853938022 18.134516768     0.000081528  0.000301788  0.055185846
  length of vectors
     5.291224976  8.172847882 18.408674258     0.201705557  0.129490530  0.055186731

VASP's OUTCAR for LiI (P6_3mc), relaxed in r2SCAN+D3(BJ)
  FREE ENERGIE OF THE ION-ELECTRON SYSTEM (eV)
  ---------------------------------------------------
  free  energy   TOTEN  =       -63.39641055 eV
  energy  without entropy=      -63.39641055  energy(sigma->0) =      -63.39641055
 Edisp (eV)   -0.42673
  in kB      -0.57223    -0.57223    -0.45669     0.00000     0.00000    -0.00000
  external pressure =       -0.53 kB  Pullay stress =        0.00 kB
 VOLUME and BASIS-vectors are now :
 -----------------------------------------------------------------------------
  energy-cutoff  :      600.00
  volume of cell :      128.31
      direct lattice vectors                 reciprocal lattice vectors
     4.497242311 -0.000000000  0.000000000     0.222358488  0.128378733 -0.000000000
    -2.248621156  3.894726089  0.000000000     0.000000000  0.256757466 -0.000000000
     0.000000000  0.000000000  7.325768625    -0.000000000 -0.000000000  0.136504448
  length of vectors
     4.497242311  4.497242311  7.325768625     0.256757466  0.256757466  0.136504448

VASP's OUTCAR for LiI (P6_3mc), relaxed in r2SCAN+D4
  FREE ENERGIE OF THE ION-ELECTRON SYSTEM (eV)
  ---------------------------------------------------
  free  energy   TOTEN  =       -63.20098711 eV
  energy  without entropy=      -63.20098711  energy(sigma->0) =      -63.20098711
  Edisp (eV):   -0.22612
  in kB      -0.65094    -0.65094    -0.24433     0.00000     0.00000     0.00000
  external pressure =       -0.52 kB  Pullay stress =        0.00 kB
 VOLUME and BASIS-vectors are now :
 -----------------------------------------------------------------------------
  energy-cutoff  :      600.00
  volume of cell :      130.43
      direct lattice vectors                 reciprocal lattice vectors
     4.527298015 -0.000000000  0.000000000     0.220882300  0.127526456 -0.000000000
    -2.263649007  3.920755091  0.000000000     0.000000000  0.255052911 -0.000000000
     0.000000000  0.000000000  7.348170916    -0.000000000 -0.000000000  0.136088288
  length of vectors
     4.527298015  4.527298015  7.348170916     0.255052911  0.255052911  0.136088288

VASP's OUTCAR for LiAuI4, relaxed in r2SCAN+D3(BJ)
  FREE ENERGIE OF THE ION-ELECTRON SYSTEM (eV)
  ---------------------------------------------------
  free  energy   TOTEN  =      -312.58777794 eV
  energy  without entropy=     -312.58777794  energy(sigma->0) =     -312.58777794
 Edisp (eV)   -1.78458
  in kB       1.64333     1.24203     1.65439     0.00000     0.00000     0.09516
  external pressure =        1.51 kB  Pullay stress =        0.00 kB
 VOLUME and BASIS-vectors are now :
 -----------------------------------------------------------------------------
  energy-cutoff  :      600.00
  volume of cell :      401.88
      direct lattice vectors                 reciprocal lattice vectors
    -0.000000000 -4.344835103  0.000000000     0.000000000 -0.230158332  0.000000000
    -7.111492747  0.000000000 -0.006056295    -0.140622793  0.000000000  0.006269962
    -0.579951470  0.000000000-13.007160492     0.000065476 -0.000000000 -0.076883650
  length of vectors
     4.344835103  7.111495326 13.020083248     0.230158332  0.140762503  0.076883678

VASP's OUTCAR for LiAuI4, relaxed in r2SCAN+D4
  FREE ENERGIE OF THE ION-ELECTRON SYSTEM (eV)
  ---------------------------------------------------
  free  energy   TOTEN  =      -312.09750064 eV
  energy  without entropy=     -312.09750064  energy(sigma->0) =     -312.09750064
  Edisp (eV):   -1.27201
  in kB       1.33079     1.02202     1.19902     0.00000     0.00000     0.02638
  external pressure =        1.18 kB  Pullay stress =        0.00 kB
 VOLUME and BASIS-vectors are now :
 -----------------------------------------------------------------------------
  energy-cutoff  :      600.00
  volume of cell :      408.07
      direct lattice vectors                 reciprocal lattice vectors
     0.000000000 -4.363041371  0.000000000     0.000000000 -0.229197918  0.000000000
    -7.137764794  0.000000000 -0.003735359    -0.140103114  0.000000000  0.006178213
    -0.577835472  0.000000000-13.103553814     0.000039938  0.000000000 -0.076316936
  length of vectors
     4.363041371  7.137765771 13.116288210     0.229197918  0.140239271  0.076316946

VASP's OUTCAR for Au, relaxed in r2SCAN+D3(BJ)
  FREE ENERGIE OF THE ION-ELECTRON SYSTEM (eV)
  ---------------------------------------------------
  free  energy   TOTEN  =       -50.19989119 eV
  energy  without entropy=      -50.19871727  energy(sigma->0) =      -50.19930423
 Edisp (eV)   -0.31224
  in kB      -0.07804    -0.07804    -0.07804    -0.00000     0.00000     0.00000
  external pressure =       -0.08 kB  Pullay stress =        0.00 kB
 VOLUME and BASIS-vectors are now :
 -----------------------------------------------------------------------------
  energy-cutoff  :      600.00
  volume of cell :       17.21
      direct lattice vectors                 reciprocal lattice vectors
    -0.000000000  2.049186701  2.049186701    -0.243999241  0.243999241  0.243999241
     2.049186701 -0.000000000  2.049186701     0.243999241 -0.243999241  0.243999241
     2.049186701  2.049186701  0.000000000     0.243999241  0.243999241 -0.243999241
  length of vectors
     2.897987624  2.897987624  2.897987624     0.422619083  0.422619083  0.422619083

VASP's OUTCAR for Au, relaxed in r2SCAN+D4
  FREE ENERGIE OF THE ION-ELECTRON SYSTEM (eV)
  ---------------------------------------------------
  free  energy   TOTEN  =       -50.11565614 eV
  energy  without entropy=      -50.11439979  energy(sigma->0) =      -50.11502796
  Edisp (eV):   -0.22614
  in kB       0.05294     0.05294     0.05294     0.00000    -0.00000    -0.00000
  external pressure =        0.05 kB  Pullay stress =        0.00 kB
 VOLUME and BASIS-vectors are now :
 -----------------------------------------------------------------------------
  energy-cutoff  :      600.00
  volume of cell :       17.33
      direct lattice vectors                 reciprocal lattice vectors
    -0.000000000  2.053955274  2.053955274    -0.243432759  0.243432759  0.243432759
     2.053955274 -0.000000000  2.053955274     0.243432759 -0.243432759  0.243432759
     2.053955274  2.053955274  0.000000000     0.243432759  0.243432759 -0.243432759
  length of vectors
     2.904731405  2.904731405  2.904731405     0.421637907  0.421637907  0.421637907

VASP's OUTCAR for Au, relaxed in r2SCAN+rVV10
  FREE ENERGIE OF THE ION-ELECTRON SYSTEM (eV)
  ---------------------------------------------------
  free  energy   TOTEN  =       -49.42732937 eV
  energy  without entropy=      -49.42616346  energy(sigma->0) =      -49.42674642
  in kB      -0.28777    -0.28777    -0.28777    -0.00000    -0.00000     0.00000
  external pressure =       -0.29 kB  Pullay stress =        0.00 kB
 VOLUME and BASIS-vectors are now :
 -----------------------------------------------------------------------------
  energy-cutoff  :      600.00
  volume of cell :       17.27
      direct lattice vectors                 reciprocal lattice vectors
    -0.000000000  2.051378675  2.051378675    -0.243738519  0.243738519  0.243738519
     2.051378675  0.000000000  2.051378675     0.243738519 -0.243738519  0.243738519
     2.051378675  2.051378675  0.000000000     0.243738519  0.243738519 -0.243738519
  length of vectors
     2.901087544  2.901087544  2.901087544     0.422167498  0.422167498  0.422167498

VASP's OUTCAR for InAgI4, relaxed in r2SCAN+D3(BJ)
  FREE ENERGIE OF THE ION-ELECTRON SYSTEM (eV)
  ---------------------------------------------------
  free  energy   TOTEN  =      -144.16700129 eV
  energy  without entropy=     -144.16700129  energy(sigma->0) =     -144.16700129
 Edisp (eV)   -0.81790
  in kB      -0.92127    -0.92127    -0.89769     0.00002     0.00000     0.00000
  external pressure =       -0.91 kB  Pullay stress =        0.00 kB
 VOLUME and BASIS-vectors are now :
 -----------------------------------------------------------------------------
  energy-cutoff  :      600.00
  volume of cell :      244.76
      direct lattice vectors                 reciprocal lattice vectors
    -6.330217429  0.000000000  0.000000000    -0.157972457  0.000000000 -0.081857865
     0.000000000  6.330217429  0.000000000     0.000000000  0.157972457 -0.081857865
     3.165108714 -3.165108714 -6.108148576     0.000000000  0.000000000 -0.163715729
  length of vectors
     6.330217429  6.330217429  7.572668313     0.177921351  0.177921351  0.163715729

VASP's OUTCAR for InAgI4, relaxed in r2SCAN+D4
  FREE ENERGIE OF THE ION-ELECTRON SYSTEM (eV)
  ---------------------------------------------------
  free  energy   TOTEN  =      -144.01130079 eV
  energy  without entropy=     -144.01130079  energy(sigma->0) =     -144.01130079
  Edisp (eV):   -0.65323
  in kB      -0.87095    -0.87095    -0.85664     0.00002     0.00000    -0.00000
  external pressure =       -0.87 kB  Pullay stress =        0.00 kB
 VOLUME and BASIS-vectors are now :
 -----------------------------------------------------------------------------
  energy-cutoff  :      600.00
  volume of cell :      247.87
      direct lattice vectors                 reciprocal lattice vectors
    -6.365304826  0.000000000  0.000000000    -0.157101667  0.000000000 -0.081730804
     0.000000000  6.365304826  0.000000000     0.000000000  0.157101667 -0.081730804
     3.182652413 -3.182652413 -6.117644491     0.000000000  0.000000000 -0.163461607
  length of vectors
     6.365304826  6.365304826  7.595006707     0.177089972  0.177089972  0.163461607

VASP's OUTCAR for LiI (Fm-3m), relaxed in r2SCAN+D3(BJ)
  FREE ENERGIE OF THE ION-ELECTRON SYSTEM (eV)
  ---------------------------------------------------
  free  energy   TOTEN  =       -31.69890716 eV
  energy  without entropy=      -31.69890716  energy(sigma->0) =      -31.69890716
 Edisp (eV)   -0.25807
  in kB      -0.53151    -0.53151    -0.53151     0.00000    -0.00000    -0.00000
  external pressure =       -0.53 kB  Pullay stress =        0.00 kB
 VOLUME and BASIS-vectors are now :
 -----------------------------------------------------------------------------
  energy-cutoff  :      600.00
  volume of cell :       52.72
      direct lattice vectors                 reciprocal lattice vectors
    -0.000000000  2.976192564  2.976192564    -0.167999882  0.167999882  0.167999882
     2.976192564 -0.000000000  2.976192564     0.167999882 -0.167999882  0.167999882
     2.976192564  2.976192564 -0.000000000     0.167999882  0.167999882 -0.167999882
  length of vectors
     4.208971889  4.208971889  4.208971889     0.290984332  0.290984332  0.290984332

VASP's OUTCAR for LiI (Fm-3m), relaxed in r2SCAN+D4
  FREE ENERGIE OF THE ION-ELECTRON SYSTEM (eV)
  ---------------------------------------------------
  free  energy   TOTEN  =       -31.57801816 eV
  energy  without entropy=      -31.57801816  energy(sigma->0) =      -31.57801816
  Edisp (eV):   -0.13405
  in kB      -0.47600    -0.47600    -0.47600     0.00000    -0.00000     0.00000
  external pressure =       -0.48 kB  Pullay stress =        0.00 kB
 VOLUME and BASIS-vectors are now :
 -----------------------------------------------------------------------------
  energy-cutoff  :      600.00
  volume of cell :       53.67
      direct lattice vectors                 reciprocal lattice vectors
    -0.000000000  2.993842353  2.993842353    -0.167009462  0.167009462  0.167009462
     2.993842353 -0.000000000  2.993842353     0.167009462 -0.167009462  0.167009462
     2.993842353  2.993842353 -0.000000000     0.167009462  0.167009462 -0.167009462
  length of vectors
     4.233932460  4.233932460  4.233932460     0.289268873  0.289268873  0.289268873

VASP's OUTCAR for I2 gas, relaxed in r2SCAN+D3(BJ)
  FREE ENERGIE OF THE ION-ELECTRON SYSTEM (eV)
  ---------------------------------------------------
  free  energy   TOTEN  =       -48.65975837 eV
  energy  without entropy=      -48.65975837  energy(sigma->0) =      -48.65975837
 Edisp (eV)   -0.01317
  in kB      -0.01304    -0.01306    -0.01501    -0.00027    -0.00021     0.00012
  external pressure =       -0.01 kB  Pullay stress =        0.00 kB
 VOLUME and BASIS-vectors are now :
 -----------------------------------------------------------------------------
  energy-cutoff  :      600.00
  volume of cell :     2071.44
      direct lattice vectors                 reciprocal lattice vectors
    12.469020000 -0.000000000 -0.000000000     0.080198765 -0.000000000 -0.000000000
     0.000000000 12.661640000 -0.000000000     0.000000000  0.078978710 -0.000000000
     0.000000000  0.000000000 13.120460000     0.000000000  0.000000000  0.076216840
  length of vectors
    12.469020000 12.661640000 13.120460000     0.080198765  0.078978710  0.076216840

VASP's OUTCAR for I2 gas, relaxed in r2SCAN+D4
  FREE ENERGIE OF THE ION-ELECTRON SYSTEM (eV)
  ---------------------------------------------------
  free  energy   TOTEN  =       -48.65735174 eV
  energy  without entropy=      -48.65735174  energy(sigma->0) =      -48.65735174
  Edisp (eV):   -0.01076
  in kB      -0.01301    -0.01302    -0.01494    -0.00035    -0.00041     0.00024
  external pressure =       -0.01 kB  Pullay stress =        0.00 kB
 VOLUME and BASIS-vectors are now :
 -----------------------------------------------------------------------------
  energy-cutoff  :      600.00
  volume of cell :     2071.44
      direct lattice vectors                 reciprocal lattice vectors
    12.469020000  0.000000000  0.000000000     0.080198765 -0.000000000 -0.000000000
     0.000000000 12.661640000 -0.000000000     0.000000000  0.078978710  0.000000000
     0.000000000 -0.000000000 13.120460000     0.000000000  0.000000000  0.076216840
  length of vectors
    12.469020000 12.661640000 13.120460000     0.080198765  0.078978710  0.076216840

VASP's OUTCAR for I2 gas, relaxed in r2SCAN+rVV10
  FREE ENERGIE OF THE ION-ELECTRON SYSTEM (eV)
  ---------------------------------------------------
  free  energy   TOTEN  =       -47.9032940774 eV
  energy  without entropy=      -47.9032940774  energy(sigma->0) =      -47.90329408
  in kB       -0.0128355     -0.0129833     -0.0153258     -0.0000856      0.0002359     -0.0001683
  external PRESSURE =      -0.0137148 kB  Pullay stress =       0.0000000 kB
 VOLUME and BASIS-vectors are now :
 -----------------------------------------------------------------------------
  energy-cutoff  :      600.00
  volume of cell :     2071.44
      direct lattice vectors                 reciprocal lattice vectors
    12.469020000  0.000000000  0.000000000     0.080198765 -0.000000000 -0.000000000
     0.000000000 12.661640000 -0.000000000     0.000000000  0.078978710 -0.000000000
     0.000000000  0.000000000 13.120460000     0.000000000  0.000000000  0.076216840
  length of vectors
    12.469020000 12.661640000 13.120460000     0.080198765  0.078978710  0.076216840

VASP's OUTCAR for AgI, relaxed in r2SCAN+D3(BJ)
  FREE ENERGIE OF THE ION-ELECTRON SYSTEM (eV)
  ---------------------------------------------------
  free  energy   TOTEN  =       -44.75249757 eV
  energy  without entropy=      -44.75249757  energy(sigma->0) =      -44.75249757
 Edisp (eV)   -0.31348
  in kB      -3.16566    -3.16566    -3.16566     0.00000     0.00000     0.00000
  external pressure =       -3.17 kB  Pullay stress =        0.00 kB
 VOLUME and BASIS-vectors are now :
 -----------------------------------------------------------------------------
  energy-cutoff  :      600.00
  volume of cell :       69.48
      direct lattice vectors                 reciprocal lattice vectors
    -0.000000000  3.262898105  3.262898105    -0.153238006  0.153238006  0.153238006
     3.262898105 -0.000000000  3.262898105     0.153238006 -0.153238006  0.153238006
     3.262898105  3.262898105 -0.000000000     0.153238006  0.153238006 -0.153238006
  length of vectors
     4.614434752  4.614434752  4.614434752     0.265416012  0.265416012  0.265416012

VASP's OUTCAR for AgI, relaxed in r2SCAN+D4
  FREE ENERGIE OF THE ION-ELECTRON SYSTEM (eV)
  ---------------------------------------------------
  free  energy   TOTEN  =       -44.69035680 eV
  energy  without entropy=      -44.69035680  energy(sigma->0) =      -44.69035680
  Edisp (eV):   -0.24964
  in kB      -3.08522    -3.08522    -3.08522    -0.00000     0.00000     0.00000
  external pressure =       -3.09 kB  Pullay stress =        0.00 kB
 VOLUME and BASIS-vectors are now :
 -----------------------------------------------------------------------------
  energy-cutoff  :      600.00
  volume of cell :       69.90
      direct lattice vectors                 reciprocal lattice vectors
     0.000000000  3.269488711  3.269488711    -0.152929110  0.152929110  0.152929110
     3.269488711 -0.000000000  3.269488711     0.152929110 -0.152929110  0.152929110
     3.269488711  3.269488711 -0.000000000     0.152929110  0.152929110 -0.152929110
  length of vectors
     4.623755278  4.623755278  4.623755278     0.264880989  0.264880989  0.264880989

VASP's OUTCAR for InI3 gas, relaxed in r2SCAN+D3(BJ)
  FREE ENERGIE OF THE ION-ELECTRON SYSTEM (eV)
  ---------------------------------------------------
  free  energy   TOTEN  =       -98.07601471 eV
  energy  without entropy=      -98.07601471  energy(sigma->0) =      -98.07601471
 Edisp (eV)   -0.05636
  in kB      -0.01659    -0.01737    -0.01515     0.00212    -0.00003     0.00007
  external pressure =       -0.02 kB  Pullay stress =        0.00 kB
 VOLUME and BASIS-vectors are now :
 -----------------------------------------------------------------------------
  energy-cutoff  :      600.00
  volume of cell :     3217.45
      direct lattice vectors                 reciprocal lattice vectors
    14.471190000  0.000000000  0.000000000     0.069102817 -0.000000000 -0.000000000
     0.000000000 14.816900000 -0.000000000     0.000000000  0.067490501  0.000000000
     0.000000000 -0.000000000 15.005500000     0.000000000  0.000000000  0.066642231
  length of vectors
    14.471190000 14.816900000 15.005500000     0.069102817  0.067490501  0.066642231

VASP's OUTCAR for InI3 gas, relaxed in r2SCAN+D4
  FREE ENERGIE OF THE ION-ELECTRON SYSTEM (eV)
  ---------------------------------------------------
  free  energy   TOTEN  =       -98.06501029 eV
  energy  without entropy=      -98.06501029  energy(sigma->0) =      -98.06501029
  Edisp (eV):   -0.04535
  in kB      -0.01633    -0.01717    -0.01507     0.00223    -0.00005     0.00007
  external pressure =       -0.02 kB  Pullay stress =        0.00 kB
 VOLUME and BASIS-vectors are now :
 -----------------------------------------------------------------------------
  energy-cutoff  :      600.00
  volume of cell :     3217.45
      direct lattice vectors                 reciprocal lattice vectors
    14.471190000 -0.000000000 -0.000000000     0.069102817 -0.000000000 -0.000000000
     0.000000000 14.816900000 -0.000000000     0.000000000  0.067490501  0.000000000
     0.000000000 -0.000000000 15.005500000     0.000000000  0.000000000  0.066642231
  length of vectors
    14.471190000 14.816900000 15.005500000     0.069102817  0.067490501  0.066642231

VASP's OUTCAR for InI3 gas, relaxed in r2SCAN+rVV10
  FREE ENERGIE OF THE ION-ELECTRON SYSTEM (eV)
  ---------------------------------------------------
  free  energy   TOTEN  =       -96.3910310622 eV
  energy  without entropy=      -96.3910310622  energy(sigma->0) =      -96.39103106
  in kB       -0.0038019      0.0006316      0.0120310      0.0151204     -0.0006500      0.0007519
  external PRESSURE =       0.0029536 kB  Pullay stress =       0.0000000 kB
 VOLUME and BASIS-vectors are now :
 -----------------------------------------------------------------------------
  energy-cutoff  :      600.00
  volume of cell :     3217.45
      direct lattice vectors                 reciprocal lattice vectors
    14.471190000  0.000000000  0.000000000     0.069102817 -0.000000000 -0.000000000
     0.000000000 14.816900000 -0.000000000     0.000000000  0.067490501  0.000000000
     0.000000000 -0.000000000 15.005500000     0.000000000  0.000000000  0.066642231
  length of vectors
    14.471190000 14.816900000 15.005500000     0.069102817  0.067490501  0.066642231
